# Tests for magnetic moments: Ba4SnW3O14

The nominal charges in Ba4SnW3O14 are Ba +2, Sn +2, W +6 and O -2.

Our DFT code, spin-polarised r²SCAN, polymorph S5, seeded moments: parallel (some lines and columns)
Crystal: 22 atoms, lattice volume = 337.673 Å³
Starting moments: Σ|m| = 22 μB on 22 of 22 sites
SCF iter   1: F=-69044.960879 eV  dr2=4.71e1  M=0.000 μB ∫|m|=3.434 μB
SCF iter   2: F=-69063.938936 eV  dr2=1.51e1  M=0.000 μB ∫|m|=2.565 μB
SCF iter  11: F=-69071.767867 eV  dr2=3.67e-5  M=0.000 μB ∫|m|=0.107 μB
SCF iter  20: F=-69071.768347 eV  dr2=3.50e-12  M=0.000 μB ∫|m|=0.000 μB
SCF converged after 20 iterations
Magnetization: 0.0000 μB (90.0000 up, 90.0000 down)
Absolute magnetization: 0.0000 μB (∫|ρ↑−ρ↓|, with the PAW one-centre terms)
E sigma→0 (E₀):  -69071.768347 eV

Our DFT code, spin-polarised r²SCAN, polymorph S5, seeded moments: opposed 1 (some lines and columns)
Crystal: 22 atoms, lattice volume = 337.673 Å³
Starting moments: Σ|m| = 22 μB on 22 of 22 sites
SCF iter   1: F=-69044.782497 eV  dr2=4.66e1  M=0.000 μB ∫|m|=4.332 μB
SCF iter   2: F=-69063.743282 eV  dr2=1.49e1  M=0.000 μB ∫|m|=3.576 μB
SCF iter  11: F=-69071.768061 eV  dr2=3.43e-5  M=0.000 μB ∫|m|=0.071 μB
SCF iter  20: F=-69071.768347 eV  dr2=5.97e-12  M=0.000 μB ∫|m|=0.000 μB
SCF converged after 20 iterations
Magnetization: 0.0000 μB (90.0000 up, 90.0000 down)
Absolute magnetization: 0.0000 μB (∫|ρ↑−ρ↓|, with the PAW one-centre terms)
E sigma→0 (E₀):  -69071.768347 eV

Our DFT code, spin-polarised r²SCAN, polymorph S5, seeded moments: opposed 2 (some lines and columns)
Crystal: 22 atoms, lattice volume = 337.673 Å³
Starting moments: Σ|m| = 22 μB on 22 of 22 sites
SCF iter   1: F=-69044.939363 eV  dr2=4.65e1  M=0.000 μB ∫|m|=3.957 μB
SCF iter   2: F=-69063.805232 eV  dr2=1.49e1  M=0.000 μB ∫|m|=3.282 μB
SCF iter  11: F=-69071.768077 eV  dr2=3.27e-5  M=0.000 μB ∫|m|=0.067 μB
SCF iter  20: F=-69071.768347 eV  dr2=3.67e-12  M=0.000 μB ∫|m|=0.000 μB
SCF converged after 20 iterations
Magnetization: 0.0000 μB (90.0000 up, 90.0000 down)
Absolute magnetization: 0.0000 μB (∫|ρ↑−ρ↓|, with the PAW one-centre terms)
E sigma→0 (E₀):  -69071.768347 eV

Our DFT code, spin-polarised r²SCAN, polymorph S74 (state S66), seeded moments: parallel (some lines and columns)
Crystal: 44 atoms, lattice volume = 765.950 Å³
Starting moments: Σ|m| = 44 μB on 44 of 44 sites
SCF iter   1: F=-138083.118316 eV  dr2=1.07e2  M=0.000 μB ∫|m|=7.175 μB
SCF iter   2: F=-138126.633371 eV  dr2=3.41e1  M=0.000 μB ∫|m|=5.407 μB
SCF iter  11: F=-138143.457759 eV  dr2=4.34e-5  M=0.000 μB ∫|m|=0.160 μB
SCF iter  20: F=-138143.458291 eV  dr2=1.05e-11  M=0.000 μB ∫|m|=0.000 μB
SCF converged after 20 iterations
Magnetization: 0.0000 μB (180.0000 up, 180.0000 down)
Absolute magnetization: 0.0000 μB (∫|ρ↑−ρ↓|, with the PAW one-centre terms)
E sigma→0 (E₀):  -138143.458291 eV

Our DFT code, spin-polarised r²SCAN, polymorph S74 (state S66), seeded moments: opposed 1 (some lines and columns)
Crystal: 44 atoms, lattice volume = 765.950 Å³
Starting moments: Σ|m| = 44 μB on 44 of 44 sites
SCF iter   1: F=-138083.420943 eV  dr2=1.05e2  M=0.000 μB ∫|m|=8.397 μB
SCF iter   2: F=-138126.687693 eV  dr2=3.33e1  M=0.000 μB ∫|m|=7.028 μB
SCF iter  11: F=-138143.457308 eV  dr2=5.47e-5  M=0.000 μB ∫|m|=0.193 μB
SCF iter  20: F=-138143.458291 eV  dr2=1.20e-11  M=0.000 μB ∫|m|=0.000 μB
SCF converged after 20 iterations
Magnetization: 0.0000 μB (180.0000 up, 180.0000 down)
Absolute magnetization: 0.0000 μB (∫|ρ↑−ρ↓|, with the PAW one-centre terms)
E sigma→0 (E₀):  -138143.458291 eV

Our DFT code, spin-polarised r²SCAN, polymorph S74 (state S66), seeded moments: opposed 2 (some lines and columns)
Crystal: 44 atoms, lattice volume = 765.950 Å³
Starting moments: Σ|m| = 44 μB on 44 of 44 sites
SCF iter   1: F=-138083.244280 eV  dr2=1.06e2  M=0.000 μB ∫|m|=7.932 μB
SCF iter   2: F=-138126.746348 eV  dr2=3.33e1  M=0.000 μB ∫|m|=6.539 μB
SCF iter  11: F=-138143.457144 eV  dr2=5.68e-5  M=0.000 μB ∫|m|=0.211 μB
SCF iter  20: F=-138143.458291 eV  dr2=1.07e-11  M=0.000 μB ∫|m|=0.000 μB
SCF converged after 20 iterations
Magnetization: 0.0000 μB (180.0000 up, 180.0000 down)
Absolute magnetization: 0.0001 μB (∫|ρ↑−ρ↓|, with the PAW one-centre terms)
E sigma→0 (E₀):  -138143.458291 eV

Our DFT code, spin-polarised r²SCAN, polymorph F1 (state F1-1), seeded moments: parallel (some lines and columns)
Crystal: 44 atoms, lattice volume = 689.587 Å³
Starting moments: Σ|m| = 44 μB on 44 of 44 sites
SCF iter   1: F=-138088.963520 eV  dr2=9.63e1  M=0.000 μB ∫|m|=6.918 μB
SCF iter   2: F=-138127.089367 eV  dr2=3.16e1  M=0.000 μB ∫|m|=5.213 μB
SCF iter  11: F=-138143.539980 eV  dr2=6.49e-5  M=0.000 μB ∫|m|=0.136 μB
SCF iter  20: F=-138143.540398 eV  dr2=1.02e-11  M=0.000 μB ∫|m|=0.000 μB
SCF converged after 20 iterations
Magnetization: 0.0000 μB (180.0000 up, 180.0000 down)
Absolute magnetization: 0.0000 μB (∫|ρ↑−ρ↓|, with the PAW one-centre terms)
E sigma→0 (E₀):  -138143.540398 eV

Our DFT code, spin-polarised r²SCAN, polymorph F1 (state F1-1), seeded moments: opposed 1 (some lines and columns)
Crystal: 44 atoms, lattice volume = 689.587 Å³
Starting moments: Σ|m| = 44 μB on 44 of 44 sites
SCF iter   1: F=-138088.531870 eV  dr2=9.54e1  M=0.000 μB ∫|m|=8.232 μB
SCF iter   2: F=-138127.103622 eV  dr2=3.08e1  M=0.000 μB ∫|m|=6.834 μB
SCF iter  11: F=-138143.539764 eV  dr2=6.10e-5  M=0.000 μB ∫|m|=0.149 μB
SCF iter  20: F=-138143.540398 eV  dr2=1.26e-11  M=0.000 μB ∫|m|=0.000 μB
SCF converged after 20 iterations
Magnetization: 0.0000 μB (180.0000 up, 180.0000 down)
Absolute magnetization: 0.0000 μB (∫|ρ↑−ρ↓|, with the PAW one-centre terms)
E sigma→0 (E₀):  -138143.540398 eV

Our DFT code, spin-polarised r²SCAN, polymorph F1 (state F1-1), seeded moments: opposed 2 (some lines and columns)
Crystal: 44 atoms, lattice volume = 689.587 Å³
Starting moments: Σ|m| = 44 μB on 44 of 44 sites
SCF iter   1: F=-138088.773608 eV  dr2=9.52e1  M=0.000 μB ∫|m|=7.745 μB
SCF iter   2: F=-138127.191096 eV  dr2=3.08e1  M=0.000 μB ∫|m|=6.406 μB
SCF iter  11: F=-138143.539839 eV  dr2=7.09e-5  M=0.000 μB ∫|m|=0.134 μB
SCF iter  20: F=-138143.540398 eV  dr2=1.15e-11  M=0.000 μB ∫|m|=0.000 μB
SCF converged after 20 iterations
Magnetization: 0.0000 μB (180.0000 up, 180.0000 down)
Absolute magnetization: 0.0000 μB (∫|ρ↑−ρ↓|, with the PAW one-centre terms)
E sigma→0 (E₀):  -138143.540398 eV

Our DFT code, spin-polarised r²SCAN, polymorph S16, seeded moments: parallel (some lines and columns)
Crystal: 44 atoms, lattice volume = 673.921 Å³
Starting moments: Σ|m| = 44 μB on 44 of 44 sites
SCF iter   1: F=-138088.550890 eV  dr2=9.62e1  M=0.000 μB ∫|m|=6.960 μB
SCF iter   2: F=-138126.935427 eV  dr2=3.14e1  M=0.000 μB ∫|m|=5.182 μB
SCF iter  11: F=-138143.348889 eV  dr2=3.87e-5  M=0.000 μB ∫|m|=0.114 μB
SCF iter  20: F=-138143.349185 eV  dr2=1.04e-11  M=0.000 μB ∫|m|=0.000 μB
SCF converged after 20 iterations
Magnetization: 0.0000 μB (180.0000 up, 180.0000 down)
Absolute magnetization: 0.0000 μB (∫|ρ↑−ρ↓|, with the PAW one-centre terms)
E sigma→0 (E₀):  -138143.349185 eV

Our DFT code, spin-polarised r²SCAN, polymorph S16, seeded moments: opposed 1 (some lines and columns)
Crystal: 44 atoms, lattice volume = 673.921 Å³
Starting moments: Σ|m| = 44 μB on 44 of 44 sites
SCF iter   1: F=-138088.376064 eV  dr2=9.51e1  M=0.000 μB ∫|m|=7.875 μB
SCF iter   2: F=-138126.939115 eV  dr2=3.06e1  M=0.000 μB ∫|m|=6.521 μB
SCF iter  11: F=-138143.348644 eV  dr2=6.28e-5  M=0.000 μB ∫|m|=0.134 μB
SCF iter  20: F=-138143.349185 eV  dr2=1.01e-11  M=0.000 μB ∫|m|=0.000 μB
SCF converged after 20 iterations
Magnetization: 0.0000 μB (180.0000 up, 180.0000 down)
Absolute magnetization: 0.0000 μB (∫|ρ↑−ρ↓|, with the PAW one-centre terms)
E sigma→0 (E₀):  -138143.349185 eV

Our DFT code, spin-polarised r²SCAN, polymorph S16, seeded moments: opposed 2 (some lines and columns)
Crystal: 44 atoms, lattice volume = 673.921 Å³
Starting moments: Σ|m| = 44 μB on 44 of 44 sites
SCF iter   1: F=-138088.478509 eV  dr2=9.51e1  M=0.000 μB ∫|m|=7.598 μB
SCF iter   2: F=-138127.006198 eV  dr2=3.07e1  M=0.000 μB ∫|m|=6.268 μB
SCF iter  11: F=-138143.348618 eV  dr2=4.18e-5  M=0.000 μB ∫|m|=0.142 μB
SCF iter  20: F=-138143.349185 eV  dr2=1.02e-11  M=0.000 μB ∫|m|=0.000 μB
SCF converged after 20 iterations
Magnetization: 0.0000 μB (180.0000 up, 180.0000 down)
Absolute magnetization: 0.0000 μB (∫|ρ↑−ρ↓|, with the PAW one-centre terms)
E sigma→0 (E₀):  -138143.349185 eV

Our DFT code, spin-polarised r²SCAN, polymorph S19, seeded moments: parallel (some lines and columns)
Crystal: 44 atoms, lattice volume = 704.035 Å³
Starting moments: Σ|m| = 44 μB on 44 of 44 sites
SCF iter   1: F=-138087.181837 eV  dr2=9.93e1  M=0.000 μB ∫|m|=6.945 μB
SCF iter   2: F=-138126.666473 eV  dr2=3.25e1  M=0.000 μB ∫|m|=5.218 μB
SCF iter  11: F=-138143.547188 eV  dr2=9.06e-5  M=0.000 μB ∫|m|=0.193 μB
SCF iter  20: F=-138143.547982 eV  dr2=3.10e-11  M=0.000 μB ∫|m|=0.000 μB
SCF converged after 20 iterations
Magnetization: 0.0000 μB (180.0000 up, 180.0000 down)
Absolute magnetization: 0.0000 μB (∫|ρ↑−ρ↓|, with the PAW one-centre terms)
E sigma→0 (E₀):  -138143.547982 eV

Our DFT code, spin-polarised r²SCAN, polymorph S19, seeded moments: opposed 1 (some lines and columns)
Crystal: 44 atoms, lattice volume = 704.035 Å³
Starting moments: Σ|m| = 44 μB on 44 of 44 sites
SCF iter   1: F=-138086.988210 eV  dr2=9.82e1  M=0.000 μB ∫|m|=8.254 μB
SCF iter   2: F=-138126.827915 eV  dr2=3.15e1  M=0.000 μB ∫|m|=6.871 μB
SCF iter  10: F=-138143.544591 eV  dr2=1.95e-4  M=0.000 μB ∫|m|=0.361 μB
SCF iter  19: F=-138143.547982 eV  dr2=1.30e-10  M=0.000 μB ∫|m|=0.000 μB
SCF converged after 19 iterations
Magnetization: 0.0000 μB (180.0000 up, 180.0000 down)
Absolute magnetization: 0.0001 μB (∫|ρ↑−ρ↓|, with the PAW one-centre terms)
E sigma→0 (E₀):  -138143.547982 eV

Our DFT code, spin-polarised r²SCAN, polymorph S19, seeded moments: opposed 2 (some lines and columns)
Crystal: 44 atoms, lattice volume = 704.035 Å³
Starting moments: Σ|m| = 44 μB on 44 of 44 sites
SCF iter   1: F=-138086.840903 eV  dr2=9.85e1  M=0.000 μB ∫|m|=7.387 μB
SCF iter   2: F=-138126.915616 eV  dr2=3.14e1  M=0.000 μB ∫|m|=6.042 μB
SCF iter  11: F=-138143.547048 eV  dr2=7.80e-5  M=0.000 μB ∫|m|=0.177 μB
SCF iter  20: F=-138143.547982 eV  dr2=3.34e-11  M=0.000 μB ∫|m|=0.000 μB
SCF converged after 20 iterations
Magnetization: 0.0000 μB (180.0000 up, 180.0000 down)
Absolute magnetization: 0.0000 μB (∫|ρ↑−ρ↓|, with the PAW one-centre terms)
E sigma→0 (E₀):  -138143.547982 eV

Our DFT code, spin-polarised r²SCAN, polymorph S2, seeded moments: parallel (some lines and columns)
Crystal: 44 atoms, lattice volume = 673.451 Å³
Starting moments: Σ|m| = 44 μB on 44 of 44 sites
SCF iter   1: F=-138090.438819 eV  dr2=9.34e1  M=0.000 μB ∫|m|=6.885 μB
SCF iter   2: F=-138128.015235 eV  dr2=3.00e1  M=0.000 μB ∫|m|=5.133 μB
SCF iter  11: F=-138143.573792 eV  dr2=7.82e-5  M=0.000 μB ∫|m|=0.158 μB
SCF iter  20: F=-138143.574351 eV  dr2=9.22e-12  M=0.000 μB ∫|m|=0.000 μB
SCF converged after 20 iterations
Magnetization: 0.0000 μB (180.0000 up, 180.0000 down)
Absolute magnetization: 0.0000 μB (∫|ρ↑−ρ↓|, with the PAW one-centre terms)
E sigma→0 (E₀):  -138143.574351 eV

Our DFT code, spin-polarised r²SCAN, polymorph S2, seeded moments: opposed 1 (some lines and columns)
Crystal: 44 atoms, lattice volume = 673.451 Å³
Starting moments: Σ|m| = 44 μB on 44 of 44 sites
SCF iter   1: F=-138090.433493 eV  dr2=9.21e1  M=0.000 μB ∫|m|=8.221 μB
SCF iter   2: F=-138127.846549 eV  dr2=2.95e1  M=0.000 μB ∫|m|=6.830 μB
SCF iter  11: F=-138143.573715 eV  dr2=7.08e-5  M=0.000 μB ∫|m|=0.149 μB
SCF iter  20: F=-138143.574351 eV  dr2=1.88e-11  M=0.000 μB ∫|m|=0.000 μB
SCF converged after 20 iterations
Magnetization: 0.0000 μB (180.0000 up, 180.0000 down)
Absolute magnetization: 0.0000 μB (∫|ρ↑−ρ↓|, with the PAW one-centre terms)
E sigma→0 (E₀):  -138143.574351 eV

Our DFT code, spin-polarised r²SCAN, polymorph S2, seeded moments: opposed 2 (some lines and columns)
Crystal: 44 atoms, lattice volume = 673.451 Å³
Starting moments: Σ|m| = 44 μB on 44 of 44 sites
SCF iter   1: F=-138090.227889 eV  dr2=9.25e1  M=0.000 μB ∫|m|=7.468 μB
SCF iter   2: F=-138127.957519 eV  dr2=2.95e1  M=0.000 μB ∫|m|=6.100 μB
SCF iter  11: F=-138143.573806 eV  dr2=8.45e-5  M=0.000 μB ∫|m|=0.134 μB
SCF iter  20: F=-138143.574351 eV  dr2=1.56e-11  M=0.000 μB ∫|m|=0.000 μB
SCF converged after 20 iterations
Magnetization: 0.0000 μB (180.0000 up, 180.0000 down)
Absolute magnetization: 0.0000 μB (∫|ρ↑−ρ↓|, with the PAW one-centre terms)
E sigma→0 (E₀):  -138143.574351 eV

Our DFT code, spin-polarised r²SCAN, polymorph S20, seeded moments: parallel (some lines and columns)
Crystal: 22 atoms, lattice volume = 347.873 Å³
Starting moments: Σ|m| = 22 μB on 22 of 22 sites
SCF iter   1: F=-69044.823922 eV  dr2=4.77e1  M=0.000 μB ∫|m|=3.470 μB
SCF iter   2: F=-69063.533703 eV  dr2=1.59e1  M=0.000 μB ∫|m|=2.604 μB
SCF iter  11: F=-69071.752827 eV  dr2=3.45e-5  M=0.000 μB ∫|m|=0.102 μB
SCF iter  20: F=-69071.753267 eV  dr2=5.00e-12  M=0.000 μB ∫|m|=0.000 μB
SCF converged after 20 iterations
Magnetization: 0.0000 μB (90.0000 up, 90.0000 down)
Absolute magnetization: 0.0000 μB (∫|ρ↑−ρ↓|, with the PAW one-centre terms)
E sigma→0 (E₀):  -69071.753267 eV

Our DFT code, spin-polarised r²SCAN, polymorph S20, seeded moments: opposed 1 (some lines and columns)
Crystal: 22 atoms, lattice volume = 347.873 Å³
Starting moments: Σ|m| = 22 μB on 22 of 22 sites
SCF iter   1: F=-69044.759853 eV  dr2=4.71e1  M=0.000 μB ∫|m|=4.211 μB
SCF iter   2: F=-69063.526554 eV  dr2=1.54e1  M=0.000 μB ∫|m|=3.508 μB
SCF iter  11: F=-69071.753011 eV  dr2=3.15e-5  M=0.000 μB ∫|m|=0.065 μB
SCF iter  20: F=-69071.753267 eV  dr2=4.40e-12  M=0.000 μB ∫|m|=0.000 μB
SCF converged after 20 iterations
Magnetization: 0.0000 μB (90.0000 up, 90.0000 down)
Absolute magnetization: 0.0000 μB (∫|ρ↑−ρ↓|, with the PAW one-centre terms)
E sigma→0 (E₀):  -69071.753267 eV

Our DFT code, spin-polarised r²SCAN, polymorph S20, seeded moments: opposed 2 (some lines and columns)
Crystal: 22 atoms, lattice volume = 347.873 Å³
Starting moments: Σ|m| = 22 μB on 22 of 22 sites
SCF iter   1: F=-69044.796998 eV  dr2=4.71e1  M=0.000 μB ∫|m|=3.855 μB
SCF iter   2: F=-69063.599813 eV  dr2=1.54e1  M=0.000 μB ∫|m|=3.183 μB
SCF iter  11: F=-69071.752979 eV  dr2=3.73e-5  M=0.000 μB ∫|m|=0.068 μB
SCF iter  20: F=-69071.753267 eV  dr2=4.36e-12  M=0.000 μB ∫|m|=0.000 μB
SCF converged after 20 iterations
Magnetization: 0.0000 μB (90.0000 up, 90.0000 down)
Absolute magnetization: 0.0000 μB (∫|ρ↑−ρ↓|, with the PAW one-centre terms)
E sigma→0 (E₀):  -69071.753267 eV

Our DFT code, spin-polarised r²SCAN, polymorph S22, seeded moments: parallel (some lines and columns)
Crystal: 22 atoms, lattice volume = 339.847 Å³
Starting moments: Σ|m| = 22 μB on 22 of 22 sites
SCF iter   1: F=-69045.173394 eV  dr2=4.67e1  M=0.000 μB ∫|m|=3.421 μB
SCF iter   2: F=-69063.906979 eV  dr2=1.50e1  M=0.000 μB ∫|m|=2.554 μB
SCF iter  11: F=-69071.634908 eV  dr2=4.24e-5  M=0.000 μB ∫|m|=0.116 μB
SCF iter  20: F=-69071.635466 eV  dr2=9.62e-12  M=0.000 μB ∫|m|=0.000 μB
SCF converged after 20 iterations
Magnetization: 0.0000 μB (90.0000 up, 90.0000 down)
Absolute magnetization: 0.0000 μB (∫|ρ↑−ρ↓|, with the PAW one-centre terms)
E sigma→0 (E₀):  -69071.635466 eV

Our DFT code, spin-polarised r²SCAN, polymorph S22, seeded moments: opposed 1 (some lines and columns)
Crystal: 22 atoms, lattice volume = 339.847 Å³
Starting moments: Σ|m| = 22 μB on 22 of 22 sites
SCF iter   1: F=-69045.067624 eV  dr2=4.61e1  M=0.000 μB ∫|m|=4.206 μB
SCF iter   2: F=-69063.679525 eV  dr2=1.49e1  M=0.000 μB ∫|m|=3.480 μB
SCF iter  11: F=-69071.635221 eV  dr2=3.20e-5  M=0.000 μB ∫|m|=0.065 μB
SCF iter  20: F=-69071.635466 eV  dr2=7.05e-12  M=0.000 μB ∫|m|=0.000 μB
SCF converged after 20 iterations
Magnetization: 0.0000 μB (90.0000 up, 90.0000 down)
Absolute magnetization: 0.0000 μB (∫|ρ↑−ρ↓|, with the PAW one-centre terms)
E sigma→0 (E₀):  -69071.635466 eV

Our DFT code, spin-polarised r²SCAN, polymorph S22, seeded moments: opposed 2 (some lines and columns)
Crystal: 22 atoms, lattice volume = 339.847 Å³
Starting moments: Σ|m| = 22 μB on 22 of 22 sites
SCF iter   1: F=-69045.161409 eV  dr2=4.61e1  M=0.000 μB ∫|m|=3.900 μB
SCF iter   2: F=-69063.762283 eV  dr2=1.48e1  M=0.000 μB ∫|m|=3.225 μB
SCF iter  11: F=-69071.635195 eV  dr2=3.57e-5  M=0.000 μB ∫|m|=0.067 μB
SCF iter  20: F=-69071.635466 eV  dr2=6.38e-12  M=0.000 μB ∫|m|=0.000 μB
SCF converged after 20 iterations
Magnetization: 0.0000 μB (90.0000 up, 90.0000 down)
Absolute magnetization: 0.0000 μB (∫|ρ↑−ρ↓|, with the PAW one-centre terms)
E sigma→0 (E₀):  -69071.635466 eV

Our DFT code, spin-polarised r²SCAN, polymorph S3, seeded moments: parallel (some lines and columns)
Crystal: 44 atoms, lattice volume = 671.931 Å³
Starting moments: Σ|m| = 44 μB on 44 of 44 sites
SCF iter   1: F=-138090.322047 eV  dr2=9.36e1  M=0.000 μB ∫|m|=6.938 μB
SCF iter   2: F=-138127.799977 eV  dr2=3.03e1  M=0.000 μB ∫|m|=5.170 μB
SCF iter  11: F=-138143.542961 eV  dr2=6.73e-5  M=0.000 μB ∫|m|=0.148 μB
SCF iter  20: F=-138143.543452 eV  dr2=9.47e-12  M=0.000 μB ∫|m|=0.000 μB
SCF converged after 20 iterations
Magnetization: 0.0000 μB (180.0000 up, 180.0000 down)
Absolute magnetization: 0.0000 μB (∫|ρ↑−ρ↓|, with the PAW one-centre terms)
E sigma→0 (E₀):  -138143.543452 eV

Our DFT code, spin-polarised r²SCAN, polymorph S3, seeded moments: opposed 1 (some lines and columns)
Crystal: 44 atoms, lattice volume = 671.931 Å³
Starting moments: Σ|m| = 44 μB on 44 of 44 sites
SCF iter   1: F=-138090.268973 eV  dr2=9.23e1  M=0.000 μB ∫|m|=8.217 μB
SCF iter   2: F=-138127.706474 eV  dr2=2.96e1  M=0.000 μB ∫|m|=6.838 μB
SCF iter  11: F=-138143.542868 eV  dr2=6.79e-5  M=0.000 μB ∫|m|=0.142 μB
SCF iter  20: F=-138143.543452 eV  dr2=1.28e-11  M=0.000 μB ∫|m|=0.000 μB
SCF converged after 20 iterations
Magnetization: 0.0000 μB (180.0000 up, 180.0000 down)
Absolute magnetization: 0.0000 μB (∫|ρ↑−ρ↓|, with the PAW one-centre terms)
E sigma→0 (E₀):  -138143.543452 eV

Our DFT code, spin-polarised r²SCAN, polymorph S3, seeded moments: opposed 2 (some lines and columns)
Crystal: 44 atoms, lattice volume = 671.931 Å³
Starting moments: Σ|m| = 44 μB on 44 of 44 sites
SCF iter   1: F=-138090.045636 eV  dr2=9.27e1  M=0.000 μB ∫|m|=7.736 μB
SCF iter   2: F=-138127.734553 eV  dr2=2.97e1  M=0.000 μB ∫|m|=6.316 μB
SCF iter  11: F=-138143.542951 eV  dr2=6.36e-5  M=0.000 μB ∫|m|=0.132 μB
SCF iter  20: F=-138143.543452 eV  dr2=1.02e-11  M=0.000 μB ∫|m|=0.000 μB
SCF converged after 20 iterations
Magnetization: 0.0000 μB (180.0000 up, 180.0000 down)
Absolute magnetization: 0.0000 μB (∫|ρ↑−ρ↓|, with the PAW one-centre terms)
E sigma→0 (E₀):  -138143.543452 eV

Our DFT code, spin-polarised r²SCAN, polymorph S69, seeded moments: parallel (some lines and columns)
Crystal: 44 atoms, lattice volume = 768.012 Å³
Starting moments: Σ|m| = 44 μB on 44 of 44 sites
SCF iter   1: F=-138081.809797 eV  dr2=1.09e2  M=0.000 μB ∫|m|=7.115 μB
SCF iter   2: F=-138126.181477 eV  dr2=3.49e1  M=0.000 μB ∫|m|=5.404 μB
SCF iter  11: F=-138143.433349 eV  dr2=5.41e-5  M=0.000 μB ∫|m|=0.165 μB
SCF iter  20: F=-138143.433914 eV  dr2=8.72e-12  M=0.000 μB ∫|m|=0.000 μB
SCF converged after 20 iterations
Magnetization: 0.0000 μB (180.0000 up, 180.0000 down)
Absolute magnetization: 0.0000 μB (∫|ρ↑−ρ↓|, with the PAW one-centre terms)
E sigma→0 (E₀):  -138143.433914 eV

Our DFT code, spin-polarised r²SCAN, polymorph S69, seeded moments: opposed 1 (some lines and columns)
Crystal: 44 atoms, lattice volume = 768.012 Å³
Starting moments: Σ|m| = 44 μB on 44 of 44 sites
SCF iter   1: F=-138082.125953 eV  dr2=1.08e2  M=0.000 μB ∫|m|=8.291 μB
SCF iter   2: F=-138126.246316 eV  dr2=3.40e1  M=0.000 μB ∫|m|=6.979 μB
SCF iter  11: F=-138143.432954 eV  dr2=5.48e-5  M=0.000 μB ∫|m|=0.190 μB
SCF iter  20: F=-138143.433914 eV  dr2=1.07e-11  M=0.000 μB ∫|m|=0.000 μB
SCF converged after 20 iterations
Magnetization: 0.0000 μB (180.0000 up, 180.0000 down)
Absolute magnetization: 0.0000 μB (∫|ρ↑−ρ↓|, with the PAW one-centre terms)
E sigma→0 (E₀):  -138143.433914 eV

Our DFT code, spin-polarised r²SCAN, polymorph S69, seeded moments: opposed 2 (some lines and columns)
Crystal: 44 atoms, lattice volume = 768.012 Å³
Starting moments: Σ|m| = 44 μB on 44 of 44 sites
SCF iter   1: F=-138081.947822 eV  dr2=1.08e2  M=0.000 μB ∫|m|=7.854 μB
SCF iter   2: F=-138126.339953 eV  dr2=3.40e1  M=0.000 μB ∫|m|=6.549 μB
SCF iter  11: F=-138143.432958 eV  dr2=5.68e-5  M=0.000 μB ∫|m|=0.186 μB
SCF iter  20: F=-138143.433914 eV  dr2=9.20e-12  M=0.000 μB ∫|m|=0.000 μB
SCF converged after 20 iterations
Magnetization: 0.0000 μB (180.0000 up, 180.0000 down)
Absolute magnetization: 0.0001 μB (∫|ρ↑−ρ↓|, with the PAW one-centre terms)
E sigma→0 (E₀):  -138143.433914 eV

Our DFT code, spin-polarised r²SCAN, polymorph S9, seeded moments: parallel (some lines and columns)
Crystal: 44 atoms, lattice volume = 673.717 Å³
Starting moments: Σ|m| = 44 μB on 44 of 44 sites
SCF iter   1: F=-138090.346308 eV  dr2=9.34e1  M=0.000 μB ∫|m|=6.889 μB
SCF iter   2: F=-138127.879478 eV  dr2=3.00e1  M=0.000 μB ∫|m|=5.115 μB
SCF iter  11: F=-138143.433480 eV  dr2=8.08e-5  M=0.000 μB ∫|m|=0.217 μB
SCF iter  20: F=-138143.434466 eV  dr2=1.25e-11  M=0.000 μB ∫|m|=0.000 μB
SCF converged after 20 iterations
Magnetization: 0.0000 μB (180.0000 up, 180.0000 down)
Absolute magnetization: 0.0000 μB (∫|ρ↑−ρ↓|, with the PAW one-centre terms)
E sigma→0 (E₀):  -138143.434466 eV

Our DFT code, spin-polarised r²SCAN, polymorph S9, seeded moments: opposed 1 (some lines and columns)
Crystal: 44 atoms, lattice volume = 673.717 Å³
Starting moments: Σ|m| = 44 μB on 44 of 44 sites
SCF iter   1: F=-138090.312925 eV  dr2=9.21e1  M=0.000 μB ∫|m|=8.268 μB
SCF iter   2: F=-138127.660313 eV  dr2=2.95e1  M=0.000 μB ∫|m|=6.876 μB
SCF iter  11: F=-138143.433897 eV  dr2=6.78e-5  M=0.000 μB ∫|m|=0.139 μB
SCF iter  20: F=-138143.434466 eV  dr2=1.22e-11  M=0.000 μB ∫|m|=0.000 μB
SCF converged after 20 iterations
Magnetization: 0.0000 μB (180.0000 up, 180.0000 down)
Absolute magnetization: 0.0000 μB (∫|ρ↑−ρ↓|, with the PAW one-centre terms)
E sigma→0 (E₀):  -138143.434466 eV

Our DFT code, spin-polarised r²SCAN, polymorph S9, seeded moments: opposed 2 (some lines and columns)
Crystal: 44 atoms, lattice volume = 673.717 Å³
Starting moments: Σ|m| = 44 μB on 44 of 44 sites
SCF iter   1: F=-138090.244831 eV  dr2=9.23e1  M=0.000 μB ∫|m|=7.661 μB
SCF iter   2: F=-138127.757168 eV  dr2=2.95e1  M=0.000 μB ∫|m|=6.319 μB
SCF iter  11: F=-138143.433833 eV  dr2=8.53e-5  M=0.000 μB ∫|m|=0.145 μB
SCF iter  20: F=-138143.434466 eV  dr2=1.85e-11  M=0.000 μB ∫|m|=0.000 μB
SCF converged after 20 iterations
Magnetization: 0.0000 μB (180.0000 up, 180.0000 down)
Absolute magnetization: 0.0000 μB (∫|ρ↑−ρ↓|, with the PAW one-centre terms)
E sigma→0 (E₀):  -138143.434466 eV
